# Inelastic neutron scattering: In2Ni3Si3, polymorph S21

The nominal charges in In2Ni3Si3 are In +3, Ni +2 and Si -4.

Inelastic neutron scattering of polymorph S21: peaks of a powder's coherent one-phonon spectrum at 20 K, from the learned potential's phonons, averaged over Q from 2 to 10 1/Å
A peak is a bin, 0.71 meV wide, that stands over three combined standard errors above the dip between it and any higher one. The search starts after the first bin that lies wholly above 0.1 THz, and at most the ten highest are listed.
| Energy (meV) | THz | S (fm² per meV and atom) | Standard error of S over ten batches of directions |
| --- | --- | --- | --- |
| 2.5 | 0.60 | 0.0618 | ±0.0024 |
| 8.2 | 1.98 | 0.1504 | ±0.0029 |
| 10.3 | 2.49 | 0.1584 | ±0.0031 |
| 16.0 | 3.87 | 0.2067 | ±0.0039 |
| 25.3 | 6.11 | 0.0925 | ±0.0025 |
| 30.2 | 7.31 | 0.0781 | ±0.0019 |
| 34.5 | 8.34 | 0.0521 | ±0.0017 |
| 40.2 | 9.72 | 0.0346 | ±0.0005 |
| 42.3 | 10.23 | 0.0352 | ±0.0010 |
| 46.6 | 11.27 | 0.0424 | ±0.0018 |

Limits and warnings
The bars cover the sampling alone. Incoherent scattering, absorption, scattering by several phonons and the modes' widths are left out, as is which Q and E an instrument can reach.
With the force constants interpolated between the supercell's own wave vectors, S21 has imaginary modes down to 0.56i THz, which are left out of any sum that meets them. At q = (1/2, 1/2, 0) in the conventional cell's reciprocal axes, interpolation gives 0.56i THz, and a supercell that holds that wave vector gives 0.58i THz. So the structure may distort when cold, and values that hang on the lowest modes are unsure.
In S21 40% of the rms force at 600 K isn't harmonic, so its values at that temperature and above are rough.
No separate long-range electric term is added to the phonons, so the splitting of longitudinal from transverse optical modes is missing at Γ and rough near it.
Neutrons are strongly absorbed by natural In, and that absorption is left out.
The potential has no spins, and magnetic scattering is left out.

Wall time and hardware
The phonons, the pair distributions and the neutron spectra together, in the learned potential, for S21 (64 atoms in the cell): 174 s on one H100 and 20 CPU cores, both shared with up to five other calculations.
